# A search for the first reaction for F1-1: CsRbTlCoCl6

Its self-consistent runs, the preliminary ones and those for corrections included. Energies and band edges depend on the program, functional, cutoff and k-points. VASP's pressures are less well converged than its energies
| Program | Functional | Cutoff (eV) | Cell | Å³/atom | k-points | Energy (eV) | Pressure (GPa) | Largest force (eV/Å) |
| --- | --- | --- | --- | --- | --- | --- | --- | --- |
| VASP | r2scan+rvv10 (spin) | 500 | Cs2Co2Cl6 | 27.299 | 6 | −131.00499 |  | 0.0088 |
| VASP | r2scan+rvv10 (spin) | 600 | Cs2Co2Cl6 | 26.248 | 6 | −131.12351 | 0.001 | 0.0036 |
| VASP | r2scan+rvv10 (spin) | 600 | Cs2Co2Cl6 | 26.248 | 28 | −131.12509 | −0.006 | 0.0037 |
| VASP | r2scan+rvv10 | 500 | Cs2Co2Cl6 | 26.248 | 12 | −128.09952 |  | 0.8186 |
| VASP | r2scan+rvv10 (spin) | 500 | Cs2Co2Cl6 | 26.248 | 12 | −131.03766 |  | 0.0003 |
| VASP | r2scan+rvv10 (spin) | 500 | Cs2Co2Cl6 | 26.248 | 12 | −130.34069 |  | 0.1349 |
| VASP | r2scan+rvv10 (spin) | 500 | Cs4Co4Cl12 | 26.248 | 12 | −261.13979 |  | 0.5335 |
| VASP | r2scan+rvv10 (spin) | 500 | Cs4Co4Cl12 | 26.248 | 15 | −262.08347 |  | 0.0437 |
| VASP | r2scan+rvv10 (spin) | 600 | Cs2Co2Cl6 | 26.248 | 15 | −131.12498 | −0.008 | 0.0041 |
| VASP | r2scan+rvv10 (spin) | 500 | Rb2Co2Cl6 | 25.426 | 6 | −109.78139 |  | 0.0050 |
| VASP | r2scan+rvv10 (spin) | 600 | Rb2Co2Cl6 | 24.511 | 6 | −109.89522 | 0.003 | 0.0035 |
| VASP | r2scan+rvv10 (spin) | 600 | Rb2Co2Cl6 | 24.511 | 28 | −109.89639 | 0.034 | 0.0050 |
| VASP | r2scan+rvv10 | 500 | Rb2Co2Cl6 | 24.511 | 12 | −106.97366 |  | 0.8282 |
| VASP | r2scan+rvv10 (spin) | 500 | Rb2Co2Cl6 | 24.511 | 12 | −109.81005 |  | 0.0026 |
| VASP | r2scan+rvv10 (spin) | 500 | Rb2Co2Cl6 | 24.511 | 12 | −109.12467 |  | 0.1271 |
| VASP | r2scan+rvv10 (spin) | 500 | Rb4Co4Cl12 | 24.511 | 12 | −219.92037 |  | 0.0647 |
| VASP | r2scan+rvv10 (spin) | 500 | Rb4Co4Cl12 | 24.511 | 8 | −219.65134 |  | 0.1847 |
| VASP | r2scan+rvv10 (spin) | 500 | Rb4Co4Cl12 | 24.511 | 15 | −219.63158 |  | 0.0425 |
| VASP | r2scan+rvv10 (spin) | 600 | Rb4Co4Cl12 | 24.511 | 12 | −219.83079 | −0.058 | 0.1864 |
| VASP | r2scan+rvv10 (spin) | 500 | Tl6Co2Cl10 | 28.305 | 5 | −421.84777 |  | 0.0484 |
| VASP | r2scan+rvv10 (spin) | 600 | Tl6Co2Cl10 | 27.155 | 4 | −422.01578 | 0.022 | 0.0009 |
| VASP | r2scan+rvv10 | 500 | Tl6Co2Cl10 | 27.155 | 5 | −416.55036 |  | 0.4251 |
| VASP | r2scan+rvv10 (spin) | 500 | Tl6Co2Cl10 | 27.155 | 5 | −421.90952 |  | 0.0041 |
| VASP | r2scan+rvv10 (spin) | 500 | Tl6Co2Cl10 | 27.155 | 5 | −421.91432 |  | 0.0065 |
| VASP | r2scan+rvv10 (spin) | 500 | Tl12Co4Cl20 | 27.155 | 4 | −843.81874 |  | 0.0074 |
| VASP | r2scan+rvv10 (spin) | 600 | Tl6Co2Cl10 | 27.155 | 12 | −422.01319 | 0.031 | 0.0054 |
| VASP | r2scan+rvv10 (spin) | 500 | Cs6Tl4Cl18 | 31.755 | 3 | −516.71070 |  | 0.0615 |
| VASP | r2scan+rvv10 | 600 | Cs6Tl4Cl18 | 30.351 | 2 | −516.83233 | −0.008 | 0.0111 |
| VASP | r2scan+rvv10 | 600 | Cs6Tl4Cl18 | 30.351 | 8 | −516.84186 | 0.039 | 0.0120 |
| VASP | r2scan+rvv10 (spin) | 500 | Rb12Tl4Cl24 | 31.671 | 4 | −610.80005 |  | 0.0464 |
| VASP | r2scan+rvv10 | 600 | Rb12Tl4Cl24 | 30.689 | 3 | −610.92140 | 0.014 | 0.0096 |
| VASP | r2scan+rvv10 | 600 | Rb12Tl4Cl24 | 30.689 | 10 | −610.92595 | 0.064 | 0.0086 |
| VASP | r2scan+rvv10 (spin) | 500 | Li1F3 | 11.121 | 16 | −18.66044 |  | 0.1410 |
| VASP | r2scan+rvv10 | 600 | Li1F3 | 10.552 | 10 | −18.66718 | −0.050 | 0.0017 |
| VASP | r2scan+rvv10 | 600 | Li1F3 | 10.552 | 58 | −18.66736 | −0.122 | 0.0028 |
| VASP | r2scan+rvv10 (spin) | 500 | Li4F3 | 9.620 | 14 | −43.44792 |  | 0.6226 |
| VASP | r2scan+rvv10 | 600 | Li4F3 | 9.490 | 20 | −43.52437 | −0.056 | 0.0113 |
| VASP | r2scan+rvv10 | 600 | Li4F3 | 9.490 | 88 | −43.51629 | −0.283 | 0.0109 |
| VASP | r2scan+rvv10 (spin) | 500 | Li1F1 | 8.176 | 20 | −13.27824 |  | 0.0000 |
| VASP | r2scan+rvv10 | 600 | Li1F1 | 7.865 | 16 | −13.28396 | 0.098 | 0.0000 |
| VASP | r2scan+rvv10 | 600 | Li1F1 | 7.865 | 56 | −13.28395 | −0.220 | 0.0000 |
| VASP | r2scan+rvv10 (spin) | 500 | Li2F2 | 9.887 | 21 | −26.37301 |  | 0.0096 |
| VASP | r2scan+rvv10 | 600 | Li2F2 | 9.807 | 15 | −26.37538 | 0.015 | 0.0049 |
| VASP | r2scan+rvv10 | 600 | Li2F2 | 9.807 | 56 | −26.37534 | −0.107 | 0.0024 |
| VASP | r2scan+rvv10 (spin) | 500 | Li1F1 | 8.054 | 20 | −12.66042 |  | 0.0000 |
| VASP | r2scan+rvv10 | 600 | Li1F1 | 7.894 | 19 | −12.66759 | 0.078 | 0.0000 |
| VASP | r2scan+rvv10 | 600 | Li1F1 | 7.894 | 60 | −12.66755 | 0.007 | 0.0000 |
| VASP | r2scan+rvv10 (spin) | 500 | Li3Cl1F2 | 11.113 | 21 | −40.40490 |  | 0.0312 |
| VASP | r2scan+rvv10 | 600 | Li3Cl1F2 | 11.025 | 15 | −40.41324 | −0.082 | 0.0134 |
| VASP | r2scan+rvv10 | 600 | Li3Cl1F2 | 11.025 | 65 | −40.41339 | −0.243 | 0.0129 |
| VASP | r2scan+rvv10 (spin) | 500 | Li8Co2F12 | 8.648 | 14 | −158.11744 |  | 0.0896 |
| VASP | r2scan+rvv10 (spin) | 600 | Li8Co2F12 | 8.619 | 9 | −158.19440 | 0.026 | 0.0280 |
| VASP | r2scan+rvv10 | 500 | Li8Co2F12 | 8.619 | 14 | −151.77036 |  | 1.4507 |
| VASP | r2scan+rvv10 (spin) | 500 | Li8Co2F12 | 8.619 | 14 | −158.12819 |  | 0.0319 |
| VASP | r2scan+rvv10 (spin) | 500 | Li8Co2F12 | 8.619 | 14 | −158.12820 |  | 0.0352 |
| VASP | r2scan+rvv10 (spin) | 600 | Li8Co2F12 | 8.619 | 33 | −158.19431 | −0.159 | 0.0300 |
| VASP | r2scan+rvv10 (spin) | 500 | Tl1Cl1 | 28.254 | 10 | −60.75254 |  | 0.0000 |
| VASP | r2scan+rvv10 | 600 | Tl1Cl1 | 27.256 | 8 | −60.76780 | 0.035 | 0.0000 |
| VASP | r2scan+rvv10 | 600 | Tl1Cl1 | 27.256 | 28 | −60.76050 | 0.161 | 0.0000 |
| VASP | r2scan+rvv10 (spin) | 500 | Co4Tl4Cl12 | 23.994 | 6 | −357.55015 |  | 0.0612 |
| VASP | r2scan+rvv10 (spin) | 600 | Co4Tl4Cl12 | 23.208 | 5 | −357.78497 | 0.026 | 0.0162 |
| VASP | r2scan+rvv10 | 500 | Co4Tl4Cl12 | 23.208 | 6 | −350.97587 |  | 0.8229 |
| VASP | r2scan+rvv10 (spin) | 500 | Co4Tl4Cl12 | 23.208 | 6 | −357.61361 |  | 0.0482 |
| VASP | r2scan+rvv10 (spin) | 500 | Co4Tl4Cl12 | 23.208 | 6 | −357.61397 |  | 0.0407 |
| VASP | r2scan+rvv10 (spin) | 500 | Co4Tl4Cl12 | 23.208 | 6 | −357.61922 |  | 0.0482 |
| VASP | r2scan+rvv10 (spin) | 600 | Co4Tl4Cl12 | 23.208 | 16 | −357.79290 | 0.034 | 0.0139 |
| VASP | r2scan+rvv10 (spin) | 500 | Cs11Tl6Cl29 | 33.209 | 4 | −848.37214 |  | 0.2057 |
| VASP | r2scan+rvv10 | 600 | Cs11Tl6Cl29 | 31.389 | 4 | −848.72105 | −0.012 | 0.0074 |
| VASP | r2scan+rvv10 | 600 | Cs11Tl6Cl29 | 31.389 | 9 | −848.72520 | 0.049 | 0.0074 |
| VASP | r2scan+rvv10 (spin) | 500 | Rb6Tl4Cl18 | 29.727 | 3 | −452.82793 |  | 0.0750 |
| VASP | r2scan+rvv10 | 600 | Rb6Tl4Cl18 | 28.663 | 2 | −452.93735 | −0.068 | 0.0167 |
| VASP | r2scan+rvv10 | 600 | Rb6Tl4Cl18 | 28.663 | 8 | −452.94593 | −0.012 | 0.0177 |
| VASP | r2scan+rvv10 (spin) | 500 | Cs2Rb4Co2Cl10 | 31.532 | 4 | −235.96945 |  | 0.0767 |
| VASP | r2scan+rvv10 (spin) | 600 | Cs2Rb4Co2Cl10 | 30.169 | 4 | −236.11434 | 0.047 | 0.0063 |
| VASP | r2scan+rvv10 | 500 | Cs2Rb4Co2Cl10 | 30.169 | 4 | −230.37794 |  | 0.4539 |
| VASP | r2scan+rvv10 (spin) | 500 | Cs2Rb4Co2Cl10 | 30.169 | 4 | −236.02374 |  | 0.0057 |
| VASP | r2scan+rvv10 (spin) | 500 | Cs2Rb4Co2Cl10 | 30.169 | 4 | −236.02414 |  | 0.0051 |
| VASP | r2scan+rvv10 (spin) | 500 | Cs4Rb8Co4Cl20 | 30.169 | 3 | −472.04804 |  | 0.0071 |
| VASP | r2scan+rvv10 (spin) | 600 | Cs2Rb4Co2Cl10 | 30.169 | 12 | −236.11483 | 0.099 | 0.0061 |
| VASP | r2scan+rvv10 (spin) | 500 | Rb2Li1Co1Cl6 | 24.649 | 7 | −101.00410 |  | 1.1332 |
| VASP | r2scan+rvv10 (spin) | 600 | Rb2Li1Co1Cl6 | 24.295 | 7 | −101.37941 | 0.035 | 0.0114 |
| VASP | r2scan+rvv10 (spin) | 600 | Rb2Li1Co1Cl6 | 24.295 | 24 | −101.44287 | −2.734 | 0.8886 |
| VASP | r2scan+rvv10 (spin) | 600 | Rb2Li1Co1Cl6 | 24.295 | 24 | −101.38067 | 0.073 | 0.0114 |
| VASP | r2scan+rvv10 | 500 | Rb2Li1Co1Cl6 | 24.295 | 12 | −101.39070 |  | 0.8899 |
| VASP | r2scan+rvv10 (spin) | 500 | Rb2Li1Co1Cl6 | 24.295 | 12 | −101.32645 |  | 0.0126 |
| VASP | r2scan+rvv10 (spin) | 500 | Rb4Li2Co2Cl12 | 24.295 | 11 | −202.68401 |  | 0.0238 |
| VASP | r2scan+rvv10 (spin) | 500 | Rb4Li2Co2Cl12 | 24.295 | 8 | −202.66028 |  | 0.0104 |
| VASP | r2scan+rvv10 | 600 | Rb2Li1Co1Cl6 | 23.638 | 10 | −101.73136 | 0.001 | 0.0084 |
| VASP | r2scan+rvv10 | 600 | Rb2Li1Co1Cl6 | 23.638 | 19 | −101.73197 | 0.002 | 0.0063 |
| VASP | r2scan+rvv10 (spin) | 500 | Co1Cl2 | 23.249 | 10 | −28.51594 |  | 0.0247 |
| VASP | r2scan+rvv10 (spin) | 600 | Co1Cl2 | 20.544 | 8 | −28.60235 | 0.002 | 0.0051 |
| VASP | r2scan+rvv10 (spin) | 600 | Co1Cl2 | 20.517 | 8 | −28.60226 | −0.022 | 0.0005 |
| VASP | r2scan+rvv10 | 500 | Co1Cl2 | 20.517 | 10 | −27.00722 |  | 0.7660 |
| VASP | r2scan+rvv10 (spin) | 500 | Co1Cl2 | 20.517 | 10 | −28.55976 |  | 0.0033 |
| VASP | r2scan+rvv10 (spin) | 500 | Co2Cl4 | 20.517 | 13 | −57.09519 |  | 0.0148 |
| VASP | r2scan+rvv10 (spin) | 500 | Co2Cl4 | 20.517 | 8 | −57.12411 |  | 0.0086 |
| VASP | r2scan+rvv10 (spin) | 500 | Co1Cl2 | 20.517 | 16 | −28.55929 |  | 0.0037 |
| VASP | r2scan+rvv10 (spin) | 500 | Co2Cl4 | 20.517 | 21 | −57.09779 |  | 0.0131 |
| VASP | r2scan+rvv10 (spin) | 500 | Co1Cl2 | 20.517 | 20 | −28.55963 |  | 0.0035 |
| VASP | r2scan+rvv10 (spin) | 600 | Co2Cl4 | 20.517 | 21 | −57.20827 | −0.030 | 0.0044 |
| VASP | r2scan+rvv10 (spin) | 500 | Co1Cl2 | 23.249 | 35 | −28.51585 |  | 0.0248 |
| VASP | r2scan+rvv10 (spin) | 500 | Co2Cl4 | 23.249 | 46 | −57.00877 |  | 0.0077 |
| VASP | r2scan+rvv10 (spin) | 500 | Rb2Co1Cl4 | 27.866 | 8 | −80.75874 |  | 0.1091 |
| VASP | r2scan+rvv10 (spin) | 600 | Rb2Co1Cl4 | 27.036 | 8 | −80.84605 | −0.025 | 0.0003 |
| VASP | r2scan+rvv10 (spin) | 600 | Rb2Co1Cl4 | 27.036 | 26 | −80.84662 | 0.027 | 0.0002 |
| VASP | r2scan+rvv10 | 500 | Rb2Co1Cl4 | 27.036 | 12 | −79.67455 |  | 0.7479 |
| VASP | r2scan+rvv10 (spin) | 500 | Rb2Co1Cl4 | 27.036 | 12 | −80.80225 |  | 0.0087 |
| VASP | r2scan+rvv10 (spin) | 500 | Rb4Co2Cl8 | 27.036 | 12 | −161.88740 |  | 0.0665 |
| VASP | r2scan+rvv10 (spin) | 500 | Rb2Co1Cl4 | 27.036 | 14 | −80.80227 |  | 0.0066 |
| VASP | r2scan+rvv10 (spin) | 500 | Rb4Co2Cl8 | 27.036 | 9 | −161.20757 |  | 0.1187 |
| VASP | r2scan+rvv10 (spin) | 500 | Rb2Co1Cl4 | 27.036 | 12 | −80.80188 |  | 0.0070 |
| VASP | r2scan+rvv10 (spin) | 500 | Rb4Co2Cl8 | 27.036 | 13 | −161.28359 |  | 0.0653 |
| VASP | r2scan+rvv10 (spin) | 600 | Rb4Co2Cl8 | 27.036 | 18 | −161.97847 | −0.377 | 0.0705 |
| VASP | r2scan+rvv10 (spin) | 500 | Tl4Co2Cl8 | 29.624 | 8 | −300.08496 |  | 0.1094 |
| VASP | r2scan+rvv10 (spin) | 600 | Tl4Co2Cl8 | 27.551 | 6 | −300.31928 | 0.012 | 0.0067 |
| VASP | r2scan+rvv10 (spin) | 600 | Tl4Co2Cl8 | 27.505 | 6 | −300.31884 | 0.034 | 0.0288 |
| VASP | r2scan+rvv10 | 500 | Tl4Co2Cl8 | 27.505 | 6 | −295.21707 |  | 0.5676 |
| VASP | r2scan+rvv10 (spin) | 500 | Tl4Co2Cl8 | 27.505 | 6 | −300.22195 |  | 0.0257 |
| VASP | r2scan+rvv10 (spin) | 500 | Tl4Co2Cl8 | 27.505 | 6 | −300.22366 |  | 0.0277 |
| VASP | r2scan+rvv10 (spin) | 500 | Tl8Co4Cl16 | 27.505 | 4 | −600.43689 |  | 0.0305 |
| VASP | r2scan+rvv10 (spin) | 500 | Tl4Co2Cl8 | 27.505 | 8 | −300.21816 |  | 0.0263 |
| VASP | r2scan+rvv10 (spin) | 600 | Tl4Co2Cl8 | 27.505 | 22 | −300.31401 | 0.091 | 0.0331 |
| VASP | r2scan+rvv10 (spin) | 500 | Tl4Co2Cl8 | 29.624 | 14 | −300.08441 |  | 0.1095 |
| VASP | r2scan+rvv10 (spin) | 500 | Tl4Co2Cl8 | 29.624 | 14 | −300.08562 |  | 0.1093 |
| VASP | r2scan+rvv10 (spin) | 500 | Tl8Co4Cl16 | 29.624 | 8 | −600.17181 |  | 0.1091 |
| VASP | r2scan+rvv10 (spin) | 600 | Tl8Co4Cl16 | 27.603 | 4 | −600.62159 | −0.005 | 0.0108 |
| VASP | r2scan+rvv10 (spin) | 600 | Tl8Co4Cl16 | 27.560 | 4 | −600.62206 | 0.040 | 0.0052 |
| VASP | r2scan+rvv10 (spin) | 500 | Cs8Tl4Cl20 | 33.071 | 3 | −590.20829 |  | 0.0332 |
| VASP | r2scan+rvv10 | 600 | Cs8Tl4Cl20 | 31.989 | 3 | −590.30486 | 0.027 | 0.0058 |
| VASP | r2scan+rvv10 | 600 | Cs8Tl4Cl20 | 31.989 | 10 | −590.30925 | 0.069 | 0.0064 |
| VASP | r2scan+rvv10 (spin) | 500 | Cs2Co1Cl4 | 30.526 | 8 | −101.56931 |  | 0.0653 |
| VASP | r2scan+rvv10 (spin) | 600 | Cs2Co1Cl4 | 29.344 | 9 | −101.64437 | 0.070 | 0.0103 |
| VASP | r2scan+rvv10 | 500 | Cs2Co1Cl4 | 29.344 | 12 | −100.64276 |  | 0.6896 |
| VASP | r2scan+rvv10 (spin) | 500 | Cs2Co1Cl4 | 29.344 | 12 | −101.59777 |  | 0.0087 |
| VASP | r2scan+rvv10 (spin) | 500 | Cs4Co2Cl8 | 29.344 | 12 | −204.14326 |  | 0.0078 |
| VASP | r2scan+rvv10 (spin) | 500 | Cs2Co1Cl4 | 29.344 | 14 | −101.59940 |  | 0.0106 |
| VASP | r2scan+rvv10 (spin) | 500 | Cs4Co2Cl8 | 29.344 | 9 | −203.19728 |  | 0.0071 |
| VASP | r2scan+rvv10 (spin) | 500 | Cs4Co2Cl8 | 29.344 | 13 | −203.19585 |  | 0.0556 |
| VASP | r2scan+rvv10 (spin) | 500 | Cs2Co1Cl4 | 29.339 | 18 | −101.88435 |  | 0.0132 |
| VASP | r2scan+rvv10 (spin) | 500 | Cs2Co1Cl4 | 29.344 | 12 | −101.76314 |  | 0.1543 |
| VASP | r2scan+rvv10 (spin) | 500 | Cs2Co1Cl4 | 29.339 | 18 | −101.96928 |  | 0.0927 |
| VASP | r2scan+rvv10 (spin) | 600 | Cs4Co2Cl8 | 29.344 | 18 | −203.87066 | 0.025 | 0.1099 |
| VASP | r2scan+rvv10 (spin) | 600 | Cs4Co2Cl8 | 29.132 | 18 | −203.89514 | −0.012 | 0.0013 |
| VASP | r2scan+rvv10 (spin) | 500 | Rb6Co4Cl18 | 26.843 | 3 | −295.34875 |  | 0.8437 |
| VASP | r2scan+rvv10 (spin) | 600 | Rb6Co4Cl18 | 25.531 | 6 | −296.89839 | 0.001 | 0.0374 |
| VASP | r2scan+rvv10 (spin) | 600 | Rb6Co4Cl18 | 25.531 | 14 | −296.90056 | 0.021 | 0.0369 |
| VASP | r2scan+rvv10 | 500 | Rb6Co4Cl18 | 25.531 | 8 | −296.13971 |  | 1.0686 |
| VASP | r2scan+rvv10 (spin) | 500 | Rb6Co4Cl18 | 25.531 | 8 | −296.71266 |  | 0.0269 |
| VASP | r2scan+rvv10 (spin) | 500 | Rb6Co4Cl18 | 25.531 | 8 | −295.90430 |  | 0.2047 |
| VASP | r2scan+rvv10 (spin) | 500 | Rb6Co4Cl18 | 25.531 | 8 | −296.72210 |  | 0.0124 |
| VASP | r2scan+rvv10 | 600 | Rb6Co4Cl18 | 24.668 | 6 | −297.96678 | −0.032 | 0.0332 |
| VASP | r2scan+rvv10 | 600 | Rb6Co4Cl18 | 24.668 | 10 | −297.96777 | 0.020 | 0.0335 |
| VASP | r2scan+rvv10 (spin) | 500 | Rb6Co4Cl18 | 24.668 | 8 | −294.94617 |  | 1.7805 |
| VASP | r2scan+rvv10 (spin) | 500 | Rb6Co4Cl18 | 24.668 | 8 | −295.10078 |  | 1.6273 |
| VASP | r2scan+rvv10 (spin) | 500 | Rb6Co4Cl18 | 24.668 | 8 | −294.96075 |  | 1.7751 |
| VASP | r2scan+rvv10 (spin) | 600 | Rb6Co4Cl18 | 25.548 | 6 | −296.89790 | 0.012 | 0.0312 |
| VASP | r2scan+rvv10 (spin) | 600 | Rb6Co4Cl18 | 25.526 | 6 | −296.90778 | 0.039 | 0.0163 |
| VASP | r2scan+rvv10 (spin) | 500 | Rb6Co2Cl10 | 30.469 | 4 | −214.74403 |  | 0.0461 |
| VASP | r2scan+rvv10 (spin) | 600 | Rb6Co2Cl10 | 29.201 | 4 | −214.88742 | 0.037 | 0.0021 |
| VASP | r2scan+rvv10 | 500 | Rb6Co2Cl10 | 29.201 | 4 | −209.12682 |  | 0.4170 |
| VASP | r2scan+rvv10 (spin) | 500 | Rb6Co2Cl10 | 29.201 | 4 | −214.79279 |  | 0.0089 |
| VASP | r2scan+rvv10 (spin) | 500 | Rb6Co2Cl10 | 29.201 | 4 | −214.79325 |  | 0.0062 |
| VASP | r2scan+rvv10 (spin) | 500 | Rb12Co4Cl20 | 29.201 | 3 | −429.58494 |  | 0.0032 |
| VASP | r2scan+rvv10 (spin) | 600 | Rb6Co2Cl10 | 29.201 | 12 | −214.88776 | 0.070 | 0.0028 |
